# A comparison of methods: K3RbV8Ag3AuO24 (part 2 of 2)

The nominal charges in K3RbV8Ag3AuO24 are K +1, Rb +1, V +5, Ag +1, Au +1 and O -2.

VASP's OUTCAR for polymorph S751, relaxed in r2SCAN+D4
  FREE ENERGIE OF THE ION-ELECTRON SYSTEM (eV)
  ---------------------------------------------------
  free  energy   TOTEN  =      -512.00166927 eV
  energy  without entropy=     -512.00166927  energy(sigma->0) =     -512.00166927
  Edisp (eV):   -2.57303
  in kB      -5.69784    -5.72548    -5.61021     0.01534    -0.07632    -0.04299
  external pressure =       -5.68 kB  Pullay stress =        0.00 kB
 VOLUME and BASIS-vectors are now :
 -----------------------------------------------------------------------------
  energy-cutoff  :      600.00
  volume of cell :      620.11
      direct lattice vectors                 reciprocal lattice vectors
     9.219989336 -0.010035738 -0.004643990     0.108546767  0.051839029  0.060247418
    -4.041258823  8.455005687  0.006079847     0.000161514  0.118303585  0.065006804
    -2.330113969 -4.369618010  7.957902747     0.000063221 -0.000060132  0.125646742
  length of vectors
     9.219995967  9.371175540  9.372897567     0.134534147  0.134987588  0.125646773

VASP's OUTCAR for polymorph S722, relaxed in r2SCAN+D3(BJ)
  FREE ENERGIE OF THE ION-ELECTRON SYSTEM (eV)
  ---------------------------------------------------
  free  energy   TOTEN  =      -512.79307899 eV
  energy  without entropy=     -512.79307899  energy(sigma->0) =     -512.79307899
 Edisp (eV)   -3.47032
  in kB      -6.39148    -6.23158    -6.41831    -0.15133    -0.06812     0.18338
  external pressure =       -6.35 kB  Pullay stress =        0.00 kB
 VOLUME and BASIS-vectors are now :
 -----------------------------------------------------------------------------
  energy-cutoff  :      600.00
  volume of cell :      618.10
      direct lattice vectors                 reciprocal lattice vectors
     9.008406764  0.001571086  0.023705726     0.110818964  0.024683066  0.069979732
    -2.005450636  9.021565309 -0.006258021    -0.000174138  0.110847606  0.058827921
    -3.897164635 -4.037105295  7.595454730    -0.000346014  0.000014292  0.131487747
  length of vectors
     9.008438092  9.241780783  9.443359778     0.133368884  0.125490822  0.131488203

VASP's OUTCAR for polymorph S722, relaxed in r2SCAN+D4
  FREE ENERGIE OF THE ION-ELECTRON SYSTEM (eV)
  ---------------------------------------------------
  free  energy   TOTEN  =      -511.90860015 eV
  energy  without entropy=     -511.90860015  energy(sigma->0) =     -511.90860015
  Edisp (eV):   -2.55672
  in kB      -6.93157    -7.00546    -7.09462     0.01730    -0.04456     0.14410
  external pressure =       -7.01 kB  Pullay stress =        0.00 kB
 VOLUME and BASIS-vectors are now :
 -----------------------------------------------------------------------------
  energy-cutoff  :      600.00
  volume of cell :      623.76
      direct lattice vectors                 reciprocal lattice vectors
     9.040289264  0.001050032  0.041522958     0.110293907  0.024657404  0.069486525
    -2.013076232  9.035973975 -0.011133336    -0.000282031  0.110678131  0.058604421
    -3.895764744 -4.044034010  7.618664095    -0.000601532  0.000027350  0.130963534
  length of vectors
     9.040384684  9.257506443  9.464419507     0.132669177  0.125236602  0.130964919

VASP's OUTCAR for polymorph S731, relaxed in r2SCAN+D3(BJ)
  FREE ENERGIE OF THE ION-ELECTRON SYSTEM (eV)
  ---------------------------------------------------
  free  energy   TOTEN  =      -512.89034292 eV
  energy  without entropy=     -512.89034292  energy(sigma->0) =     -512.89034292
 Edisp (eV)   -3.47938
  in kB      -6.89689    -6.64858    -7.05986    -0.02878    -0.03907     0.09414
  external pressure =       -6.87 kB  Pullay stress =        0.00 kB
 VOLUME and BASIS-vectors are now :
 -----------------------------------------------------------------------------
  energy-cutoff  :      600.00
  volume of cell :      616.65
      direct lattice vectors                 reciprocal lattice vectors
     9.164312353  0.000277777  0.003336284     0.109095524  0.051946900  0.059981701
    -4.005789902  8.411438191  0.001093863    -0.000027173  0.118864373  0.064743797
    -2.322567409 -4.356539706  7.997279695    -0.000045508 -0.000037929  0.125008641
  length of vectors
     9.164312965  9.316579114  9.398416893     0.134900401  0.135353239  0.125008655

VASP's OUTCAR for polymorph S731, relaxed in r2SCAN+D4
  FREE ENERGIE OF THE ION-ELECTRON SYSTEM (eV)
  ---------------------------------------------------
  free  energy   TOTEN  =      -512.00084867 eV
  energy  without entropy=     -512.00084867  energy(sigma->0) =     -512.00084867
  Edisp (eV):   -2.57028
  in kB      -6.61367    -6.42565    -6.86287    -0.05168     0.07471     0.06015
  external pressure =       -6.63 kB  Pullay stress =        0.00 kB
 VOLUME and BASIS-vectors are now :
 -----------------------------------------------------------------------------
  energy-cutoff  :      600.00
  volume of cell :      620.77
      direct lattice vectors                 reciprocal lattice vectors
     9.191943296  0.001115194  0.005934709     0.108745980  0.051772821  0.059882079
    -4.017099646  8.434521050  0.002746847    -0.000056118  0.118512596  0.064648743
    -2.327703196 -4.366245164  8.002080171    -0.000080632 -0.000079079  0.124900903
  length of vectors
     9.191945280  9.342282507  9.408272215     0.134506418  0.134998884  0.124900954

VASP's OUTCAR for KVO3, relaxed in r2SCAN+D3(BJ)
  FREE ENERGIE OF THE ION-ELECTRON SYSTEM (eV)
  ---------------------------------------------------
  free  energy   TOTEN  =      -223.17098489 eV
  energy  without entropy=     -223.17098489  energy(sigma->0) =     -223.17098489
 Edisp (eV)   -1.66213
  in kB      -5.90220    -5.89469    -6.00603     0.00000     0.00000     0.00000
  external pressure =       -5.93 kB  Pullay stress =        0.00 kB
 VOLUME and BASIS-vectors are now :
 -----------------------------------------------------------------------------
  energy-cutoff  :      600.00
  volume of cell :      304.99
      direct lattice vectors                 reciprocal lattice vectors
    -5.123077228  0.000000000  0.000000000    -0.195195184  0.000000000  0.000000000
     0.000000000  0.000000000 -5.621314837     0.000000000  0.000000000 -0.177894323
     0.000000000-10.590483720  0.000000000     0.000000000 -0.094424393  0.000000000
  length of vectors
     5.123077228  5.621314837 10.590483720     0.195195184  0.177894323  0.094424393

VASP's OUTCAR for KVO3, relaxed in r2SCAN+D4
  FREE ENERGIE OF THE ION-ELECTRON SYSTEM (eV)
  ---------------------------------------------------
  free  energy   TOTEN  =      -222.54447676 eV
  energy  without entropy=     -222.54447676  energy(sigma->0) =     -222.54447676
  Edisp (eV):   -1.02250
  in kB      -5.39505    -5.35628    -5.42370     0.00000     0.00000    -0.00000
  external pressure =       -5.39 kB  Pullay stress =        0.00 kB
 VOLUME and BASIS-vectors are now :
 -----------------------------------------------------------------------------
  energy-cutoff  :      600.00
  volume of cell :      307.93
      direct lattice vectors                 reciprocal lattice vectors
    -5.149532914  0.000000000  0.000000000    -0.194192370 -0.000000000 -0.000000000
     0.000000000  0.000000000 -5.632666618    -0.000000000 -0.000000000 -0.177535805
     0.000000000-10.616374592  0.000000000    -0.000000000 -0.094194114 -0.000000000
  length of vectors
     5.149532914  5.632666618 10.616374592     0.194192370  0.177535805  0.094194114

VASP's OUTCAR for RbV3O8, relaxed in r2SCAN+D3(BJ)
  FREE ENERGIE OF THE ION-ELECTRON SYSTEM (eV)
  ---------------------------------------------------
  free  energy   TOTEN  =      -288.16830308 eV
  energy  without entropy=     -288.16830308  energy(sigma->0) =     -288.16830308
 Edisp (eV)   -1.98690
  in kB      -9.24423    -9.26353    -8.42838     0.00000     0.00000     0.04027
  external pressure =       -8.98 kB  Pullay stress =        0.00 kB
 VOLUME and BASIS-vectors are now :
 -----------------------------------------------------------------------------
  energy-cutoff  :      600.00
  volume of cell :      323.34
      direct lattice vectors                 reciprocal lattice vectors
    -4.984659933 -0.000000000  0.008445929    -0.200652542 -0.000000000 -0.021866753
     0.846241547  0.000000000 -7.765236792    -0.000218242 -0.000000000 -0.128802857
     0.000000000 -8.355101778  0.000000000     0.000000000 -0.119687351  0.000000000
  length of vectors
     4.984667088  7.811211634  8.355101778     0.201840525  0.128803042  0.119687351

VASP's OUTCAR for RbV3O8, relaxed in r2SCAN+D4
  FREE ENERGIE OF THE ION-ELECTRON SYSTEM (eV)
  ---------------------------------------------------
  free  energy   TOTEN  =      -287.64812009 eV
  energy  without entropy=     -287.64812009  energy(sigma->0) =     -287.64812009
  Edisp (eV):   -1.45486
  in kB      -7.04912    -7.10817    -6.84068     0.00000     0.00000    -0.07746
  external pressure =       -7.00 kB  Pullay stress =        0.00 kB
 VOLUME and BASIS-vectors are now :
 -----------------------------------------------------------------------------
  energy-cutoff  :      600.00
  volume of cell :      325.93
      direct lattice vectors                 reciprocal lattice vectors
    -4.990145246 -0.000000000  0.018344184    -0.200476419 -0.000000000 -0.022156805
     0.862537880  0.000000000 -7.804306858    -0.000471224 -0.000000000 -0.128186457
     0.000000000 -8.372440576  0.000000000     0.000000000 -0.119439486  0.000000000
  length of vectors
     4.990178964  7.851826357  8.372440576     0.201697096  0.128187324  0.119439486

VASP's OUTCAR for RbV3O8, relaxed in r2SCAN+rVV10
  FREE ENERGIE OF THE ION-ELECTRON SYSTEM (eV)
  ---------------------------------------------------
  free  energy   TOTEN  =      -280.58418181 eV
  energy  without entropy=     -280.58418181  energy(sigma->0) =     -280.58418181
  in kB      -6.88112    -6.86448    -7.10042     0.00000     0.00000    -0.02248
  external pressure =       -6.95 kB  Pullay stress =        0.00 kB
 VOLUME and BASIS-vectors are now :
 -----------------------------------------------------------------------------
  energy-cutoff  :      600.00
  volume of cell :      319.98
      direct lattice vectors                 reciprocal lattice vectors
    -4.972772852  0.000000000  0.020289972    -0.201179961 -0.000000000 -0.020810705
     0.799605769 -0.000000000 -7.729899438    -0.000528071 -0.000000000 -0.129422414
     0.000000000 -8.327961800  0.000000000     0.000000000 -0.120077400  0.000000000
  length of vectors
     4.972814245  7.771146293  8.327961800     0.202253460  0.129423492  0.120077400

VASP's OUTCAR for RbVO3, relaxed in r2SCAN+D3(BJ)
  FREE ENERGIE OF THE ION-ELECTRON SYSTEM (eV)
  ---------------------------------------------------
  free  energy   TOTEN  =      -253.88702498 eV
  energy  without entropy=     -253.88702498  energy(sigma->0) =     -253.88702498
 Edisp (eV)   -1.59041
  in kB      -5.32129    -5.37929    -5.39874     0.00000     0.00000    -0.00000
  external pressure =       -5.37 kB  Pullay stress =        0.00 kB
 VOLUME and BASIS-vectors are now :
 -----------------------------------------------------------------------------
  energy-cutoff  :      600.00
  volume of cell :      335.83
      direct lattice vectors                 reciprocal lattice vectors
    -5.238533529  0.000000000  0.000000000    -0.190893118 -0.000000000 -0.000000000
     0.000000000  0.000000000 -5.678730762    -0.000000000 -0.000000000 -0.176095688
     0.000000000-11.289124853  0.000000000    -0.000000000 -0.088580826 -0.000000000
  length of vectors
     5.238533529  5.678730762 11.289124853     0.190893118  0.176095688  0.088580826

VASP's OUTCAR for RbVO3, relaxed in r2SCAN+D4
  FREE ENERGIE OF THE ION-ELECTRON SYSTEM (eV)
  ---------------------------------------------------
  free  energy   TOTEN  =      -253.28460647 eV
  energy  without entropy=     -253.28460647  energy(sigma->0) =     -253.28460647
  Edisp (eV):   -0.97283
  in kB      -5.21238    -5.25227    -5.30145     0.00000     0.00000     0.00000
  external pressure =       -5.26 kB  Pullay stress =        0.00 kB
 VOLUME and BASIS-vectors are now :
 -----------------------------------------------------------------------------
  energy-cutoff  :      600.00
  volume of cell :      339.65
      direct lattice vectors                 reciprocal lattice vectors
    -5.267128051  0.000000000  0.000000000    -0.189856785 -0.000000000 -0.000000000
     0.000000000  0.000000000 -5.691038635    -0.000000000 -0.000000000 -0.175714850
     0.000000000-11.330783235  0.000000000    -0.000000000 -0.088255152 -0.000000000
  length of vectors
     5.267128051  5.691038635 11.330783235     0.189856785  0.175714850  0.088255152

VASP's OUTCAR for KV2AgO6, relaxed in r2SCAN+D3(BJ)
  FREE ENERGIE OF THE ION-ELECTRON SYSTEM (eV)
  ---------------------------------------------------
  free  energy   TOTEN  =      -238.30564418 eV
  energy  without entropy=     -238.30564418  energy(sigma->0) =     -238.30564418
 Edisp (eV)   -1.79727
  in kB      -6.99615    -6.72505    -6.88147    -0.00000     0.00000     0.17116
  external pressure =       -6.87 kB  Pullay stress =        0.00 kB
 VOLUME and BASIS-vectors are now :
 -----------------------------------------------------------------------------
  energy-cutoff  :      600.00
  volume of cell :      294.45
      direct lattice vectors                 reciprocal lattice vectors
    -1.328564898 -0.000000000  5.595532907     0.000112722  0.000000000  0.178740752
     5.320503120 -4.945963710 -0.003355364     0.093990149 -0.101092533  0.022316375
     5.320503120  4.945963710 -0.003355364     0.093990149  0.101092533  0.022316375
  length of vectors
     5.751093218  7.264318394  7.264318394     0.178740787  0.139827998  0.139827998

VASP's OUTCAR for KV2AgO6, relaxed in r2SCAN+D4
  FREE ENERGIE OF THE ION-ELECTRON SYSTEM (eV)
  ---------------------------------------------------
  free  energy   TOTEN  =      -237.84771037 eV
  energy  without entropy=     -237.84771037  energy(sigma->0) =     -237.84771037
  Edisp (eV):   -1.32994
  in kB      -7.26195    -7.29107    -7.25438     0.00000     0.00000    -0.03667
  external pressure =       -7.27 kB  Pullay stress =        0.00 kB
 VOLUME and BASIS-vectors are now :
 -----------------------------------------------------------------------------
  energy-cutoff  :      600.00
  volume of cell :      296.17
      direct lattice vectors                 reciprocal lattice vectors
    -1.334978167 -0.000000000  5.606097967     0.000267663  0.000000000  0.178440928
     5.326668783 -4.960801131 -0.007990046     0.093900838 -0.100790172  0.022360574
     5.326668783  4.960801131 -0.007990046     0.093900838  0.100790172  0.022360574
  length of vectors
     5.762855293  7.278943057  7.278943057     0.178441129  0.139556517  0.139556517

VASP's OUTCAR for Au, relaxed in r2SCAN+D3(BJ)
  FREE ENERGIE OF THE ION-ELECTRON SYSTEM (eV)
  ---------------------------------------------------
  free  energy   TOTEN  =       -50.19988964 eV
  energy  without entropy=      -50.19871624  energy(sigma->0) =      -50.19930294
 Edisp (eV)   -0.31225
  in kB      -0.00327    -0.00327    -0.00327    -0.00000     0.00000    -0.00000
  external pressure =       -0.00 kB  Pullay stress =        0.00 kB
 VOLUME and BASIS-vectors are now :
 -----------------------------------------------------------------------------
  energy-cutoff  :      600.00
  volume of cell :       17.21
      direct lattice vectors                 reciprocal lattice vectors
     0.000000000  2.049155193  2.049155193    -0.244002993  0.244002993  0.244002993
     2.049155193  0.000000000  2.049155193     0.244002993 -0.244002993  0.244002993
     2.049155193  2.049155193  0.000000000     0.244002993  0.244002993 -0.244002993
  length of vectors
     2.897943066  2.897943066  2.897943066     0.422625581  0.422625581  0.422625581

VASP's OUTCAR for Au, relaxed in r2SCAN+D4
  FREE ENERGIE OF THE ION-ELECTRON SYSTEM (eV)
  ---------------------------------------------------
  free  energy   TOTEN  =       -50.11565613 eV
  energy  without entropy=      -50.11439968  energy(sigma->0) =      -50.11502791
  Edisp (eV):   -0.22613
  in kB       0.03911     0.03911     0.03911    -0.00000     0.00000     0.00000
  external pressure =        0.04 kB  Pullay stress =        0.00 kB
 VOLUME and BASIS-vectors are now :
 -----------------------------------------------------------------------------
  energy-cutoff  :      600.00
  volume of cell :       17.33
      direct lattice vectors                 reciprocal lattice vectors
     0.000000000  2.053961297  2.053961297    -0.243432046  0.243432046  0.243432046
     2.053961297  0.000000000  2.053961297     0.243432046 -0.243432046  0.243432046
     2.053961297  2.053961297  0.000000000     0.243432046  0.243432046 -0.243432046
  length of vectors
     2.904739923  2.904739923  2.904739923     0.421636671  0.421636671  0.421636671

VASP's OUTCAR for Au, relaxed in r2SCAN+rVV10
  FREE ENERGIE OF THE ION-ELECTRON SYSTEM (eV)
  ---------------------------------------------------
  free  energy   TOTEN  =       -49.42732937 eV
  energy  without entropy=      -49.42616346  energy(sigma->0) =      -49.42674642
  in kB      -0.28777    -0.28777    -0.28777    -0.00000    -0.00000     0.00000
  external pressure =       -0.29 kB  Pullay stress =        0.00 kB
 VOLUME and BASIS-vectors are now :
 -----------------------------------------------------------------------------
  energy-cutoff  :      600.00
  volume of cell :       17.27
      direct lattice vectors                 reciprocal lattice vectors
    -0.000000000  2.051378675  2.051378675    -0.243738519  0.243738519  0.243738519
     2.051378675  0.000000000  2.051378675     0.243738519 -0.243738519  0.243738519
     2.051378675  2.051378675  0.000000000     0.243738519  0.243738519 -0.243738519
  length of vectors
     2.901087544  2.901087544  2.901087544     0.422167498  0.422167498  0.422167498

VASP's OUTCAR for AgAuO2, relaxed in r2SCAN+D3(BJ)
  FREE ENERGIE OF THE ION-ELECTRON SYSTEM (eV)
  ---------------------------------------------------
  free  energy   TOTEN  =      -165.23634062 eV
  energy  without entropy=     -165.23634062  energy(sigma->0) =     -165.23634062
 Edisp (eV)   -1.10302
  in kB      -4.52396    -4.36784    -4.81050     0.00000     0.00000     0.02393
  external pressure =       -4.57 kB  Pullay stress =        0.00 kB
 VOLUME and BASIS-vectors are now :
 -----------------------------------------------------------------------------
  energy-cutoff  :      600.00
  volume of cell :      113.20
      direct lattice vectors                 reciprocal lattice vectors
    -0.000000000  3.774946300 -0.000000000     0.000000000  0.264904431  0.000000000
    -1.439863230  0.000000000  5.283763840    -0.000673018  0.000000000  0.189075624
     5.669813054 -0.000000000  0.020181813     0.176201744  0.000000000  0.048016228
  length of vectors
     3.774946300  5.476437385  5.669848972     0.264904431  0.189076822  0.182626977

VASP's OUTCAR for AgAuO2, relaxed in r2SCAN+D4
  FREE ENERGIE OF THE ION-ELECTRON SYSTEM (eV)
  ---------------------------------------------------
  free  energy   TOTEN  =      -165.09043826 eV
  energy  without entropy=     -165.09043826  energy(sigma->0) =     -165.09043826
  Edisp (eV):   -0.95290
  in kB      -4.83663    -4.56848    -5.08230     0.00000     0.00000     0.04651
  external pressure =       -4.83 kB  Pullay stress =        0.00 kB
 VOLUME and BASIS-vectors are now :
 -----------------------------------------------------------------------------
  energy-cutoff  :      600.00
  volume of cell :      113.66
      direct lattice vectors                 reciprocal lattice vectors
     0.000000000  3.790006316  0.000000000     0.000000000  0.263851803  0.000000000
    -1.435705246  0.000000000  5.286371996    -0.000791741  0.000000000  0.188950625
     5.666516357  0.000000000  0.023743854     0.176274669  0.000000000  0.047873753
  length of vectors
     3.790006316  5.477862579  5.666566103     0.263851803  0.188952284  0.182659944

VASP's OUTCAR for O2 gas, relaxed in r2SCAN+D3(BJ)
  FREE ENERGIE OF THE ION-ELECTRON SYSTEM (eV)
  ---------------------------------------------------
  free  energy   TOTEN  =       -12.04108563 eV
  energy  without entropy=      -12.04108563  energy(sigma->0) =      -12.04108563
 Edisp (eV)   -0.00177
  in kB      -0.04050    -0.03470    -0.06186    -0.00005    -0.00224     0.00121
  external pressure =       -0.05 kB  Pullay stress =        0.00 kB
 VOLUME and BASIS-vectors are now :
 -----------------------------------------------------------------------------
  energy-cutoff  :      600.00
  volume of cell :     1634.34
      direct lattice vectors                 reciprocal lattice vectors
    11.284980000 -0.000000000  0.000000000     0.088613360 -0.000000000 -0.000000000
     0.000000000 11.338940000  0.000000000     0.000000000  0.088191665 -0.000000000
     0.000000000  0.000000000 12.772320000    -0.000000000 -0.000000000  0.078294311
  length of vectors
    11.284980000 11.338940000 12.772320000     0.088613360  0.088191665  0.078294311

VASP's OUTCAR for O2 gas, relaxed in r2SCAN+D4
  FREE ENERGIE OF THE ION-ELECTRON SYSTEM (eV)
  ---------------------------------------------------
  free  energy   TOTEN  =       -12.04110728 eV
  energy  without entropy=      -12.04110728  energy(sigma->0) =      -12.04110728
  Edisp (eV):   -0.00178
  in kB      -0.03931    -0.03340    -0.06123    -0.00003    -0.00231     0.00130
  external pressure =       -0.04 kB  Pullay stress =        0.00 kB
 VOLUME and BASIS-vectors are now :
 -----------------------------------------------------------------------------
  energy-cutoff  :      600.00
  volume of cell :     1634.34
      direct lattice vectors                 reciprocal lattice vectors
    11.284980000 -0.000000000 -0.000000000     0.088613360 -0.000000000 -0.000000000
     0.000000000 11.338940000  0.000000000     0.000000000  0.088191665 -0.000000000
     0.000000000  0.000000000 12.772320000    -0.000000000 -0.000000000  0.078294311
  length of vectors
    11.284980000 11.338940000 12.772320000     0.088613360  0.088191665  0.078294311

VASP's OUTCAR for O2 gas, relaxed in r2SCAN+rVV10
  FREE ENERGIE OF THE ION-ELECTRON SYSTEM (eV)
  ---------------------------------------------------
  free  energy   TOTEN  =       -11.5183217269 eV
  energy  without entropy=      -11.5183217269  energy(sigma->0) =      -11.51832173
  in kB       -0.0404184     -0.0347033     -0.0600797     -0.0000751     -0.0021966      0.0008075
  external PRESSURE =      -0.0450671 kB  Pullay stress =       0.0000000 kB
 VOLUME and BASIS-vectors are now :
 -----------------------------------------------------------------------------
  energy-cutoff  :      600.00
  volume of cell :     1634.34
      direct lattice vectors                 reciprocal lattice vectors
    11.284980000  0.000000000  0.000000000     0.088613360 -0.000000000 -0.000000000
     0.000000000 11.338940000  0.000000000     0.000000000  0.088191665 -0.000000000
     0.000000000  0.000000000 12.772320000     0.000000000 -0.000000000  0.078294311
  length of vectors
    11.284980000 11.338940000 12.772320000     0.088613360  0.088191665  0.078294311

VASP's OUTCAR for Rb3V5O14, relaxed in r2SCAN+D3(BJ)
  FREE ENERGIE OF THE ION-ELECTRON SYSTEM (eV)
  ---------------------------------------------------
  free  energy   TOTEN  =      -271.27137675 eV
  energy  without entropy=     -271.27137675  energy(sigma->0) =     -271.27137675
 Edisp (eV)   -1.72563
  in kB      -6.65837    -6.65837    -6.18191    -0.00000     0.00000    -0.00000
  external pressure =       -6.50 kB  Pullay stress =        0.00 kB
 VOLUME and BASIS-vectors are now :
 -----------------------------------------------------------------------------
  energy-cutoff  :      600.00
  volume of cell :      337.65
      direct lattice vectors                 reciprocal lattice vectors
     0.000000000  0.000000000 -5.202334591     0.000000000  0.000000000 -0.192221393
     4.328503915 -7.497188702  0.000000000     0.115513353 -0.066691665  0.000000000
    -4.328503915 -7.497188702  0.000000000    -0.115513353 -0.066691665  0.000000000
  length of vectors
     5.202334591  8.657007831  8.657007831     0.192221393  0.133383331  0.133383331

VASP's OUTCAR for Rb3V5O14, relaxed in r2SCAN+D4
  FREE ENERGIE OF THE ION-ELECTRON SYSTEM (eV)
  ---------------------------------------------------
  free  energy   TOTEN  =      -270.72192328 eV
  energy  without entropy=     -270.72192328  energy(sigma->0) =     -270.72192328
  Edisp (eV):   -1.15810
  in kB      -7.29247    -7.29247    -5.88968    -0.00000     0.00000    -0.00000
  external pressure =       -6.82 kB  Pullay stress =        0.00 kB
 VOLUME and BASIS-vectors are now :
 -----------------------------------------------------------------------------
  energy-cutoff  :      600.00
  volume of cell :      341.62
      direct lattice vectors                 reciprocal lattice vectors
     0.000000000  0.000000000 -5.259322629     0.000000000  0.000000000 -0.190138554
     4.330240921 -7.500197285  0.000000000     0.115467017 -0.066664913  0.000000000
    -4.330240921 -7.500197285  0.000000000    -0.115467017 -0.066664913  0.000000000
  length of vectors
     5.259322629  8.660481843  8.660481843     0.190138554  0.133329826  0.133329826

VASP's OUTCAR for Rb3V5O14, relaxed in r2SCAN+rVV10
  FREE ENERGIE OF THE ION-ELECTRON SYSTEM (eV)
  ---------------------------------------------------
  free  energy   TOTEN  =      -264.2299886254 eV
  energy  without entropy=     -264.2299886254  energy(sigma->0) =     -264.22998863
  in kB       -5.6970781     -5.6970781     -5.6898292     -0.0000005      0.0000000     -0.0000000
  external PRESSURE =      -5.6946618 kB  Pullay stress =       0.0000000 kB
 VOLUME and BASIS-vectors are now :
 -----------------------------------------------------------------------------
  energy-cutoff  :      600.00
  volume of cell :      334.47
      direct lattice vectors                 reciprocal lattice vectors
     0.000000000  0.000000000  5.153768033     0.000000000  0.000000000  0.194032792
     8.656712630 -0.000000000  0.000000000     0.115517292  0.066693940  0.000000000
    -4.328356315  7.496933050  0.000000000     0.000000000  0.133387879  0.000000000
  length of vectors
     5.153768033  8.656712630  8.656712630     0.194032792  0.133387879  0.133387879
